# Local structure and the atoms' vibrations: CaCu5P4O16, polymorph S29

The nominal charges in CaCu5P4O16 are Ca +2, Cu +2, P +5 and O -2.

Local structure and the atoms' vibrations of polymorph S29: near contacts, from the learned potential's harmonic phonons
| Pair | Contacts in the primitive cell | Mean length (Å) | Static variance (Å²) | Thermal σ² at 20 K (Å²) | At 300 K | Range of lengths (Å) | Range of σ² at 300 K |
| --- | --- | --- | --- | --- | --- | --- | --- |
| P–O | 32 | 1.540 | 0.0003 | 0.0016 | 0.0016 | 1.505 to 1.562 | 0.0015 to 0.0017 |
| Ca–O | 14 | 2.424 | 0.0093 | 0.0045 | 0.0094 | 2.333 to 2.613 | 0.0058 to 0.0184 |
| Cu–O from 1.90 Å | 40 | 1.950 | 0.0011 | 0.0028 | 0.0042 | 1.898 to 2.017 | 0.0032 to 0.0064 |
| Cu–O from 2.25 Å | 4 | 2.268 | 0.0004 | 0.0056 | 0.0186 | 2.247 to 2.288 | 0.0175 to 0.0197 |

The atoms' vibrations in S29, where β is the reduced partition function ratio for a nominal isotope one unit heavier than the element's mean mass
| Element | Kinetic energy at 300 K (meV) | Mean force constant (N/m) | 1000 ln β per mass unit at 300 K | At 600 K |
| --- | --- | --- | --- | --- |
| O | 61.58 | 361 | 51.88 | 15.12 |
| P | 70.26 | 1013 | 38.09 | 11.47 |
| Ca | 42.74 | 131 | 3.73 | 0.96 |
| Cu | 42.68 | 209 | 2.34 | 0.61 |

Limits and warnings
The motion is harmonic, so the peaks are symmetric. These values have no error bar of their own.
The potential has no spins, so magnetic order, its heat capacity and its coupling to the lattice are left out.
No separate long-range electric term is added to the phonons, so the splitting of longitudinal from transverse optical modes is missing at Γ and rough near it.

Wall time and hardware
The phonons, the pair distributions and the neutron spectra together, in the learned potential, for S29 (52 atoms in the cell): 149 s on one H100 and 20 CPU cores, both shared with up to five other calculations.
